# A search for the voltage window for F3-1: KH2Pb2AuO4

Its self-consistent runs, the preliminary ones and those for corrections included. Energies and band edges depend on the cutoff and k-points, and different programs and functionals share no zero
| Program | Functional | Cutoff (eV) | Cell | Å³/atom | k-points | Energy (eV) | Pressure (GPa) | Largest force (eV/Å) |
| --- | --- | --- | --- | --- | --- | --- | --- | --- |
| VASP | r2scan+rvv10 (spin) | 500 | Pb2O2 | 21.230 | 15 | −127.69111 |  | 0.1246 |
| VASP | r2scan+rvv10 | 600 | Pb2O2 | 19.864 | 9 | −127.71698 | 0.048 | 0.0000 |
| VASP | r2scan+rvv10 | 600 | Pb2O2 | 19.864 | 39 | −127.71954 | 0.023 | 0.0108 |
| VASP | r2scan+rvv10 (spin) | 500 | K4Pb4O8 | 17.769 | 14 | −323.57803 |  | 0.0906 |
| VASP | r2scan+rvv10 | 600 | K4Pb4O8 | 17.159 | 7 | −323.61507 | 0.102 | 0.0186 |
| VASP | r2scan+rvv10 | 600 | K4Pb4O8 | 17.159 | 42 | −323.62171 | 0.092 | 0.0214 |
| VASP | r2scan+rvv10 (spin) | 500 | K2H6Pb1O6 | 10.917 | 10 | −146.40908 |  | 0.1508 |
| VASP | r2scan+rvv10 | 600 | K2H6Pb1O6 | 10.611 | 6 | −146.45842 | −0.015 | 0.0266 |
| VASP | r2scan+rvv10 | 600 | K2H6Pb1O6 | 10.611 | 30 | −146.46009 | −0.145 | 0.0261 |
| VASP | r2scan+rvv10 (spin) | 500 | K4H4O4 | 13.625 | 14 | −87.06280 |  | 0.1967 |
| VASP | r2scan+rvv10 | 600 | K4H4O4 | 13.195 | 10 | −87.10709 | −0.009 | 0.0383 |
| VASP | r2scan+rvv10 | 600 | K4H4O4 | 13.195 | 39 | −87.10733 | −0.084 | 0.0370 |
| VASP | r2scan+rvv10 (spin) | 500 | K4H12O8 | 10.525 | 11 | −151.63287 |  | 0.1219 |
| VASP | r2scan+rvv10 | 600 | K4H12O8 | 9.944 | 8 | −151.75786 | 0.001 | 0.0103 |
| VASP | r2scan+rvv10 | 600 | K4H12O8 | 9.944 | 32 | −151.75839 | −0.102 | 0.0094 |
| VASP | r2scan+rvv10 (spin) | 500 | H24O12 | 7.553 | 6 | −189.25167 |  | 0.1471 |
| VASP | r2scan+rvv10 | 600 | H24O12 | 7.623 | 6 | −189.36414 | 0.038 | 0.0126 |
| VASP | r2scan+rvv10 | 600 | H24O12 | 7.623 | 16 | −189.36403 | −0.232 | 0.0126 |
| VASP | r2scan+rvv10 (spin) | 500 | Pb12O16 | 18.904 | 6 | −792.22585 |  | 0.1072 |
| VASP | r2scan+rvv10 | 600 | Pb12O16 | 18.153 | 5 | −792.31254 | 0.061 | 0.0243 |
| VASP | r2scan+rvv10 | 600 | Pb12O16 | 18.150 | 5 | −792.31398 | −0.012 | 0.0050 |
| VASP | r2scan+rvv10 | 600 | Pb12O16 | 18.150 | 16 | −792.32475 | −0.033 | 0.0062 |
| VASP | r2scan+rvv10 (spin) | 500 | H8Pb12O16 | 17.515 | 4 | −829.45728 |  | 0.1704 |
| VASP | r2scan+rvv10 | 600 | H8Pb12O16 | 16.293 | 4 | −829.68907 | 0.016 | 0.0192 |
| VASP | r2scan+rvv10 | 600 | H8Pb12O16 | 16.293 | 9 | −829.68913 | −0.042 | 0.0196 |
| VASP | r2scan+rvv10 | 600 | O1H2 | 650.000 | 1 | −15.06425 | −0.002 | 0.0013 |
| VASP | r2scan+rvv10 | 600 | O1H2 | 650.000 | 1 | −15.06426 | −0.002 | 0.0012 |
